# Local structure and the atoms' vibrations: Li20Zr2Ti, polymorph S6

Li20Zr2Ti is treated as an alloy, with no charges.

Local structure and the atoms' vibrations of polymorph S6: near contacts, from the learned potential's harmonic phonons
| Pair | Contacts in the primitive cell | Mean length (Å) | Static variance (Å²) | Thermal σ² at 20 K (Å²) | At 300 K | Range of lengths (Å) | Range of σ² at 300 K |
| --- | --- | --- | --- | --- | --- | --- | --- |
| Li–Li | 117 | 3.068 | 0.0001 | 0.0205 | 0.0441 | 3.060 to 3.111 | 0.0409 to 0.0453 |
| Li–Zr | 6 | 3.210 | 0.0000 | 0.0107 | 0.0231 | 3.209 to 3.211 | 0.0230 to 0.0231 |
| Ti–Ti | 3 | 3.069 | 0.0000 | 0.0051 | 0.0202 | 3.069 to 3.069 | 0.0202 to 0.0202 |
| Zr–Ti | 6 | 3.009 | 0.0000 | 0.0032 | 0.0098 | 3.008 to 3.009 | 0.0097 to 0.0098 |
| Zr–Zr | 6 | 3.069 | 0.0000 | 0.0027 | 0.0100 | 3.069 to 3.069 | 0.0100 to 0.0100 |

The atoms' vibrations in S6, where β is the reduced partition function ratio for a nominal isotope one unit heavier than the element's mean mass
| Element | Kinetic energy at 300 K (meV) | Mean force constant (N/m) | 1000 ln β per mass unit at 300 K | At 600 K |
| --- | --- | --- | --- | --- |
| Li | 42.72 | 22 | 19.21 | 4.90 |
| Ti | 40.90 | 82 | 1.68 | 0.42 |
| Zr | 40.15 | 100 | 0.57 | 0.14 |

Limits and warnings
The motion is harmonic, so the peaks are symmetric. These values have no error bar of their own.
In S6 40% of the rms force at 600 K isn't harmonic, so its values at that temperature and above are rough.

Wall time and hardware
The phonons, the pair distributions and the neutron spectra together, in the learned potential, for S6 (23 atoms in the cell): 68 s on one H100 and 20 CPU cores, both shared with up to five other calculations.
